# Vibrations at the zone centre, in DFT: LuGa2W3, polymorph S1 (part 1 of 2)

LuGa2W3 is treated as an alloy, with no charges.

## The relaxed cell

Frequencies are curvatures of the energy at its minimum, and a low one moves a lot with a small error in the structure. So the cell and the atoms were relaxed again with the settings that give the forces: r²SCAN+rVV10 in our DFT code, with projector-augmented waves up to 500 eV and a mesh of 8×6×3 k-points through Γ. All the runs here are without spin polarisation or spin–orbit coupling, so what follows holds for the unpolarised crystal only. Our DFT code's steps follow, between which the energy can also shift slightly as the basis follows the cell. The aim was forces under 0.004 eV/Å and stresses under 0.01 GPa.

| Step | Energy above the lowest (meV/atom) | Largest force component (eV/Å) | Pressure (GPa) |
| --- | --- | --- | --- |
| 1 | 0.021 | 0.0287 | -0.028 |
| 2 | 0.010 | 0.0152 | -0.049 |
| 3 | 0.000 | 0.0065 | 0.001 |
| 4 | 0.000 | 0.0010 | 0.000 |

The volume went from 17.092 to 17.082 Å³ per atom. The total energy at rest is -8917.3563 eV per atom, which compares only with runs of the same build and settings. The space group is P2_1/m and the point group 2/m. The primitive cell that it returned, averaged over that symmetry, has these vectors, as rows in Å. They fix the Cartesian axes x, y and z of every tensor below:

```
  0.0000   -4.4066    0.0000
 -6.5662    0.0000   -0.0005
  1.6460    0.0000  -14.1687
```

The conventional cell, to whose axes a, b and c the modes' labels refer, is:

```
 6.5662   0.0000   0.0005
 0.0000   4.4066   0.0000
-1.6460   0.0000  14.1687
```

| Atom | Fractional coordinates in the primitive cell |
| --- | --- |
| Ga1 | 0.75000 0.55619 0.21218 |
| Ga2 | 0.25000 0.53516 0.96239 |
| Ga3 | 0.25000 0.44381 0.78782 |
| Ga4 | 0.75000 0.46484 0.03761 |
| Ga5 | 0.75000 0.04963 0.21217 |
| Ga6 | 0.25000 0.94576 0.96243 |
| Ga7 | 0.25000 0.95037 0.78783 |
| Ga8 | 0.75000 0.05424 0.03757 |
| Lu1 | 0.25000 0.78715 0.14861 |
| Lu2 | 0.75000 0.71286 0.85079 |
| Lu3 | 0.25000 0.28714 0.14921 |
| Lu4 | 0.75000 0.21285 0.85139 |
| W1 | 0.75000 0.62502 0.50150 |
| W2 | 0.75000 0.33750 0.35004 |
| W3 | 0.25000 0.66250 0.64996 |
| W4 | 0.25000 0.37498 0.49850 |
| W5 | 0.25000 0.58492 0.33906 |
| W6 | 0.75000 0.41508 0.66094 |
| W7 | 0.75000 0.12580 0.50154 |
| W8 | 0.75000 0.83758 0.35073 |
| W9 | 0.25000 0.16242 0.64927 |
| W10 | 0.25000 0.87420 0.49846 |
| W11 | 0.25000 0.08457 0.33905 |
| W12 | 0.75000 0.91543 0.66095 |

On the 8×6×3 k-mesh, r²SCAN+rVV10 gives this structure no gap. The levels are filled as a metal's, with a Gaussian smearing of 0.1 eV, and the frequencies can depend on both that width and the mesh. The response to an electric field wasn't calculated, as that is done here only for gaps above 0.3 eV.

## Displaced cells and force constants

Each atom that symmetry doesn't relate to an earlier one was moved by 0.015 Å, in as many directions as its site's symmetry needs, and in both senses unless symmetry turns one into the other. That takes 48 cells, where there would be 144 without symmetry. Our DFT code returned these energies in eV (at zero smearing) and forces along x, y and z in eV/Å, with the shifts in Å:

```
at rest; energy -214016.551350
Ga1 0.00021 0.00000 -0.00059
Ga2 -0.00014 0.00000 -0.00046
Ga3 -0.00021 0.00000 0.00059
Ga4 0.00014 0.00000 0.00046
Ga5 -0.00022 0.00000 -0.00032
Ga6 0.00027 0.00000 -0.00028
Ga7 0.00022 0.00000 0.00032
Ga8 -0.00027 0.00000 0.00028
Lu1 -0.00002 0.00000 0.00039
Lu2 0.00012 0.00000 0.00058
Lu3 -0.00012 0.00000 -0.00058
Lu4 0.00002 0.00000 -0.00039
W1 0.00026 0.00000 0.00024
W2 -0.00031 0.00000 -0.00004
W3 0.00031 0.00000 0.00004
W4 -0.00026 0.00000 -0.00024
W5 0.00019 0.00000 0.00104
W6 -0.00019 0.00000 -0.00104
W7 -0.00050 0.00000 0.00052
W8 0.00031 0.00000 -0.00073
W9 -0.00031 0.00000 0.00073
W10 0.00050 0.00000 -0.00052
W11 -0.00021 0.00000 0.00015
W12 0.00021 0.00000 -0.00015

Ga1 moved by -0.01246 -0.00836 0.00000; energy -214016.550334
Ga1 0.11845 0.06716 0.01147
Ga2 -0.00058 -0.00074 0.00050
Ga3 -0.00070 -0.00042 0.00069
Ga4 -0.00019 0.00023 -0.00698
Ga5 -0.00858 -0.00087 0.00019
Ga6 0.00005 0.00021 -0.00029
Ga7 0.00004 -0.00009 0.00055
Ga8 -0.00285 -0.00048 -0.00196
Lu1 -0.01901 -0.02722 0.01513
Lu2 0.00021 -0.00052 0.00168
Lu3 -0.01888 -0.02240 -0.01466
Lu4 -0.00054 -0.00020 -0.00021
W1 0.00353 0.00024 0.00096
W2 -0.02993 0.00169 0.03418
W3 0.00118 -0.00044 0.00023
W4 -0.00067 0.00000 -0.00071
W5 0.00335 -0.01872 0.00221
W6 -0.00030 -0.00004 -0.00100
W7 -0.00378 0.00087 0.00143
W8 -0.03259 0.00247 -0.04350
W9 -0.00101 0.00030 0.00041
W10 -0.00017 -0.00012 -0.00058
W11 -0.00730 -0.00085 0.00114
W12 0.00027 -0.00005 -0.00086

Ga1 moved by 0.01246 0.00836 0.00000; energy -214016.550332
Ga1 -0.11788 -0.06706 -0.01050
Ga2 0.00029 0.00074 -0.00143
Ga3 0.00028 0.00041 0.00049
Ga4 0.00034 -0.00026 0.00758
Ga5 0.00812 0.00087 -0.00078
Ga6 0.00048 -0.00020 -0.00026
Ga7 0.00040 0.00008 0.00010
Ga8 0.00231 0.00047 0.00254
Lu1 0.01824 0.02561 -0.01375
Lu2 0.00003 0.00053 -0.00050
Lu3 0.01937 0.02390 0.01407
Lu4 0.00059 0.00020 -0.00054
W1 -0.00302 -0.00024 -0.00045
W2 0.02997 -0.00198 -0.03546
W3 -0.00057 0.00044 -0.00016
W4 0.00018 0.00000 0.00022
W5 -0.00297 0.01873 -0.00070
W6 -0.00010 0.00004 -0.00109
W7 0.00281 -0.00087 -0.00034
W8 0.03257 -0.00214 0.04073
W9 0.00039 -0.00029 0.00103
W10 0.00113 0.00011 -0.00047
W11 0.00689 0.00085 -0.00087
W12 0.00014 0.00005 0.00054

Ga1 moved by 0.00173 0.00000 -0.01490; energy -214016.549664
Ga1 -0.00367 0.00000 0.23250
Ga2 -0.00017 0.00000 -0.00391
Ga3 -0.00002 0.00000 0.00063
Ga4 -0.00706 0.00000 -0.05673
Ga5 0.00041 0.00000 0.00060
Ga6 0.00089 0.00000 -0.00087
Ga7 0.00026 0.00000 -0.00043
Ga8 -0.00080 0.00000 -0.00188
Lu1 0.02010 0.00000 -0.00908
Lu2 0.00078 0.00000 -0.00068
Lu3 -0.01587 0.00000 -0.00499
Lu4 0.00014 0.00000 0.00167
W1 -0.00005 0.00000 -0.00602
W2 0.06085 0.00000 -0.06232
W3 0.00037 0.00000 0.00122
W4 0.00187 0.00000 -0.00228
W5 0.00026 0.00000 -0.02728
W6 -0.00020 0.00000 -0.00031
W7 -0.00024 0.00000 -0.00060
W8 -0.05614 0.00000 -0.05604
W9 -0.00058 0.00000 0.00269
W10 -0.00111 0.00000 -0.00329
W11 -0.00003 0.00000 -0.00289
W12 0.00001 0.00000 0.00030

Ga1 moved by -0.00173 0.00000 0.01490; energy -214016.549569
Ga1 0.00292 0.00000 -0.23201
Ga2 -0.00008 0.00000 0.00318
Ga3 -0.00040 0.00000 0.00055
Ga4 0.00789 0.00000 0.06133
Ga5 -0.00083 0.00000 -0.00123
Ga6 -0.00037 0.00000 0.00029
Ga7 0.00019 0.00000 0.00105
Ga8 0.00028 0.00000 0.00247
Lu1 -0.02026 0.00000 0.00979
Lu2 -0.00047 0.00000 0.00189
Lu3 0.01559 0.00000 0.00373
Lu4 -0.00014 0.00000 -0.00243
W1 0.00054 0.00000 0.00645
W2 -0.05857 0.00000 0.05941
W3 0.00023 0.00000 -0.00110
W4 -0.00234 0.00000 0.00177
W5 0.00009 0.00000 0.02845
W6 -0.00020 0.00000 -0.00173
W7 -0.00075 0.00000 0.00175
W8 0.05460 0.00000 0.05268
W9 -0.00005 0.00000 -0.00121
W10 0.00207 0.00000 0.00224
W11 -0.00036 0.00000 0.00329
W12 0.00041 0.00000 -0.00062

Ga2 moved by -0.01246 -0.00836 0.00000; energy -214016.550751
Ga1 -0.00023 -0.00073 -0.00065
Ga2 0.05643 0.06687 -0.00513
Ga3 -0.00056 0.00023 -0.00589
Ga4 -0.00380 -0.04609 0.00918
Ga5 -0.00052 0.00027 -0.00065
Ga6 -0.02426 -0.00218 -0.00074
Ga7 -0.00217 -0.00056 0.00096
Ga8 -0.00758 -0.00121 0.00193
Lu1 -0.00251 -0.00009 -0.01230
Lu2 -0.00421 -0.01384 0.01405
Lu3 -0.00477 0.00161 0.00103
Lu4 -0.00360 -0.00281 -0.00149
W1 0.00099 -0.00006 0.00007
W2 -0.00093 -0.00011 0.00082
W3 -0.00017 -0.00041 0.00032
W4 -0.00047 0.00003 0.00003
W5 0.00047 0.00016 0.00043
W6 -0.00155 -0.00060 0.00025
W7 -0.00042 0.00028 0.00015
W8 0.00011 -0.00036 0.00024
W9 -0.00149 -0.00020 -0.00225
W10 0.00074 0.00004 -0.00022
W11 0.00049 0.00001 0.00015
W12 0.00001 -0.00025 -0.00026

Ga2 moved by 0.01246 0.00836 0.00000; energy -214016.550684
Ga1 0.00065 0.00074 -0.00047
Ga2 -0.05492 -0.06791 0.00493
Ga3 -0.00004 -0.00026 0.00667
Ga4 0.00403 0.04740 -0.00907
Ga5 0.00007 -0.00027 0.00004
Ga6 0.02331 0.00225 0.00021
Ga7 0.00264 0.00056 -0.00032
Ga8 0.00709 0.00125 -0.00137
Lu1 0.00252 0.00013 0.01289
Lu2 0.00417 0.01319 -0.01245
Lu3 0.00452 -0.00165 -0.00219
Lu4 0.00375 0.00309 0.00078
W1 -0.00047 0.00006 0.00040
W2 0.00032 0.00011 -0.00094
W3 0.00077 0.00041 -0.00009
W4 -0.00003 -0.00003 -0.00053
W5 -0.00008 -0.00016 0.00163
W6 0.00116 0.00061 -0.00232
W7 -0.00058 -0.00028 0.00090
W8 0.00052 0.00035 -0.00174
W9 0.00084 0.00020 0.00380
W10 0.00025 -0.00004 -0.00086
W11 -0.00091 -0.00001 0.00016
W12 0.00041 0.00025 -0.00005

Ga2 moved by 0.00173 0.00000 -0.01490; energy -214016.550317
Ga1 0.00142 0.00000 -0.00401
Ga2 -0.01405 0.00000 0.13959
Ga3 -0.00855 0.00000 -0.05678
Ga4 0.01168 0.00000 -0.02180
Ga5 -0.00014 0.00000 -0.00090
Ga6 0.00406 0.00000 -0.00396
Ga7 0.00331 0.00000 -0.00220
Ga8 -0.00142 0.00000 -0.00075
Lu1 -0.01157 0.00000 -0.02202
Lu2 0.01250 0.00000 -0.01165
Lu3 0.00014 0.00000 -0.00673
Lu4 -0.00069 0.00000 -0.00245
W1 0.00019 0.00000 0.00059
W2 0.00059 0.00000 -0.00153
W3 0.00048 0.00000 -0.00019
W4 -0.00033 0.00000 -0.00091
W5 0.00059 0.00000 0.00101
W6 -0.00001 0.00000 -0.00444
W7 -0.00078 0.00000 0.00249
W8 0.00055 0.00000 -0.00266
W9 0.00149 0.00000 0.00250
W10 -0.00021 0.00000 -0.00307
W11 0.00010 0.00000 0.00181
W12 0.00065 0.00000 -0.00194

Ga2 moved by -0.00173 0.00000 0.01490; energy -214016.550251
Ga1 -0.00100 0.00000 0.00278
Ga2 0.01344 0.00000 -0.14317
Ga3 0.00880 0.00000 0.06155
Ga4 -0.01122 0.00000 0.02295
Ga5 -0.00032 0.00000 0.00026
Ga6 -0.00340 0.00000 0.00333
Ga7 -0.00290 0.00000 0.00286
Ga8 0.00093 0.00000 0.00131
Lu1 0.01091 0.00000 0.02183
Lu2 -0.01251 0.00000 0.01293
Lu3 -0.00008 0.00000 0.00515
Lu4 0.00067 0.00000 0.00161
W1 0.00032 0.00000 -0.00011
W2 -0.00121 0.00000 0.00145
W3 0.00013 0.00000 0.00041
W4 -0.00017 0.00000 0.00043
W5 -0.00019 0.00000 0.00100
W6 -0.00038 0.00000 0.00257
W7 -0.00023 0.00000 -0.00146
W8 0.00011 0.00000 0.00119
W9 -0.00215 0.00000 -0.00095
W10 0.00121 0.00000 0.00201
W11 -0.00052 0.00000 -0.00150
W12 -0.00022 0.00000 0.00159

Ga5 moved by -0.01246 -0.00836 0.00000; energy -214016.550322
Ga1 -0.00813 -0.00087 -0.00102
Ga2 -0.00044 0.00027 -0.00041
Ga3 -0.00038 -0.00009 0.00060
Ga4 -0.00227 -0.00056 0.00279
Ga5 0.11760 0.06732 -0.01028
Ga6 -0.00029 -0.00067 -0.00116
Ga7 -0.00028 -0.00053 0.00005
Ga8 -0.00031 0.00014 0.00727
Lu1 -0.01820 -0.02575 -0.01392
Lu2 0.00090 -0.00018 -0.00041
Lu3 -0.01985 -0.02392 0.01400
Lu4 -0.00118 -0.00052 -0.00058
W1 -0.00332 0.00092 -0.00078
W2 -0.03035 0.00202 -0.03553
W3 -0.00051 0.00016 0.00001
W4 -0.00073 0.00018 0.00052
W5 -0.00698 -0.00094 -0.00013
W6 -0.00015 -0.00001 -0.00077
W7 0.00287 -0.00009 -0.00011
W8 -0.03172 0.00207 0.04072
W9 0.00074 -0.00036 0.00068
W10 -0.00010 0.00004 -0.00059
W11 0.00295 -0.01877 -0.00142
W12 0.00014 0.00012 0.00046

Ga5 moved by 0.01246 0.00836 0.00000; energy -214016.550345
Ga1 0.00856 0.00087 -0.00012
Ga2 0.00016 -0.00027 -0.00050
Ga3 -0.00003 0.00009 0.00058
Ga4 0.00255 0.00056 -0.00185
Ga5 -0.11821 -0.06742 0.01176
Ga6 0.00083 0.00068 0.00059
Ga7 0.00072 0.00053 0.00060
Ga8 -0.00008 -0.00012 -0.00703
Lu1 0.01891 0.02736 0.01530
Lu2 -0.00067 0.00018 0.00158
Lu3 0.01889 0.02242 -0.01459
Lu4 0.00120 0.00053 -0.00016
W1 0.00382 -0.00092 0.00132
W2 0.02909 -0.00173 0.03425
W3 0.00111 -0.00017 0.00004
W4 0.00020 -0.00018 -0.00101
W5 0.00737 0.00093 0.00216
W6 -0.00023 0.00001 -0.00132
W7 -0.00385 0.00008 0.00116
W8 0.03301 -0.00240 -0.04349
W9 -0.00137 0.00036 0.00077
W10 0.00111 -0.00003 -0.00045
W11 -0.00336 0.01876 0.00116
W12 0.00027 -0.00011 -0.00078

Ga5 moved by 0.00173 0.00000 -0.01490; energy -214016.549587
Ga1 0.00195 0.00000 0.00046
Ga2 -0.00051 0.00000 -0.00110
Ga3 0.00008 0.00000 -0.00014
Ga4 0.00122 0.00000 -0.00229
Ga5 -0.03001 0.00000 0.23516
Ga6 0.00022 0.00000 -0.00350
Ga7 -0.00003 0.00000 0.00060
Ga8 0.00724 0.00000 -0.05838
Lu1 -0.01498 0.00000 -0.00533
Lu2 -0.00074 0.00000 0.00033
Lu3 0.02077 0.00000 -0.00894
Lu4 0.00010 0.00000 0.00101
W1 0.00088 0.00000 -0.00066
W2 -0.05266 0.00000 -0.05211
W3 0.00038 0.00000 0.00160
W4 -0.00225 0.00000 -0.00254
W5 0.00195 0.00000 -0.00136
W6 -0.00012 0.00000 -0.00044
W7 -0.00106 0.00000 -0.00577
W8 0.06625 0.00000 -0.06818
W9 -0.00007 0.00000 0.00207
W10 0.00223 0.00000 -0.00302
W11 -0.00102 0.00000 -0.02812
W12 0.00018 0.00000 0.00065

Ga5 moved by -0.00173 0.00000 0.01490; energy -214016.549562
Ga1 -0.00153 0.00000 -0.00163
Ga2 0.00023 0.00000 0.00016
Ga3 -0.00050 0.00000 0.00129
Ga4 -0.00098 0.00000 0.00324
Ga5 0.02921 0.00000 -0.23432
Ga6 0.00027 0.00000 0.00311
Ga7 0.00048 0.00000 0.00006
Ga8 -0.00819 0.00000 0.06287
Lu1 0.01487 0.00000 0.00600
Lu2 0.00089 0.00000 0.00087
Lu3 -0.02117 0.00000 0.00771
Lu4 -0.00004 0.00000 -0.00175
W1 -0.00037 0.00000 0.00127
W2 0.05008 0.00000 0.05039
W3 0.00025 0.00000 -0.00149
W4 0.00171 0.00000 0.00203
W5 -0.00153 0.00000 0.00352
W6 -0.00027 0.00000 -0.00165
W7 0.00005 0.00000 0.00674
W8 -0.06250 0.00000 0.06360
W9 -0.00055 0.00000 -0.00057
W10 -0.00122 0.00000 0.00197
W11 0.00056 0.00000 0.02751
W12 0.00023 0.00000 -0.00093

Ga6 moved by -0.01246 -0.00836 0.00000; energy -214016.550653
Ga1 -0.00001 0.00020 -0.00006
Ga2 -0.02319 -0.00225 -0.00009
Ga3 -0.00280 -0.00048 -0.00017
Ga4 -0.00722 -0.00125 -0.00138
Ga5 -0.00079 -0.00068 -0.00039
Ga6 0.05529 0.06801 0.00544
Ga7 0.00021 0.00014 0.00656
Ga8 -0.00433 -0.04743 -0.00921
Lu1 -0.00261 -0.00012 0.01291
Lu2 -0.00421 -0.01326 -0.01233
Lu3 -0.00478 0.00167 -0.00239
Lu4 -0.00353 -0.00314 0.00084
W1 0.00079 0.00024 0.00014
W2 -0.00057 -0.00014 -0.00090
W3 0.00003 -0.00045 -0.00038
W4 0.00000 0.00012 -0.00019
W5 0.00096 0.00006 0.00065
W6 -0.00049 -0.00025 -0.00044
W7 -0.00026 0.00004 0.00092
W8 -0.00019 -0.00025 -0.00156
W9 -0.00146 -0.00026 0.00377
W10 0.00020 -0.00007 -0.00095
W11 0.00000 0.00017 0.00092
W12 -0.00106 -0.00065 -0.00172

Ga6 moved by 0.01246 0.00836 0.00000; energy -214016.550777
Ga1 0.00042 -0.00020 -0.00107
Ga2 0.02439 0.00218 -0.00081
Ga3 0.00237 0.00047 0.00133
Ga4 0.00746 0.00121 0.00229
Ga5 0.00034 0.00067 -0.00021
Ga6 -0.05656 -0.06699 -0.00529
Ga7 0.00043 -0.00011 -0.00630
Ga8 0.00386 0.04612 0.00895
Lu1 0.00253 0.00007 -0.01232
Lu2 0.00472 0.01392 0.01394
Lu3 0.00457 -0.00163 0.00122
Lu4 0.00343 0.00286 -0.00155
W1 -0.00027 -0.00024 0.00034
W2 -0.00004 0.00014 0.00079
W3 0.00059 0.00044 0.00061
W4 -0.00052 -0.00012 -0.00032
W5 -0.00056 -0.00007 0.00142
W6 0.00009 0.00026 -0.00163
W7 -0.00072 -0.00005 0.00012
W8 0.00080 0.00026 0.00005
W9 0.00085 0.00026 -0.00223
W10 0.00077 0.00007 -0.00011
W11 -0.00041 -0.00017 -0.00063
W12 0.00147 0.00065 0.00140

Ga6 moved by 0.00173 0.00000 -0.01490; energy -214016.550345
Ga1 0.00023 0.00000 -0.00124
Ga2 0.00253 0.00000 -0.00423
Ga3 -0.00254 0.00000 -0.00179
Ga4 0.00313 0.00000 -0.00009
Ga5 -0.00120 0.00000 -0.00377
Ga6 -0.00100 0.00000 0.13802
Ga7 0.00854 0.00000 -0.05828
Ga8 -0.01065 0.00000 -0.01922
Lu1 0.01224 0.00000 -0.02558
Lu2 -0.01101 0.00000 -0.00863
Lu3 0.00076 0.00000 -0.00648
Lu4 0.00182 0.00000 -0.00238
W1 0.00018 0.00000 0.00152
W2 -0.00113 0.00000 -0.00093
W3 0.00038 0.00000 0.00020
W4 0.00048 0.00000 -0.00270
W5 -0.00058 0.00000 0.00278
W6 -0.00064 0.00000 -0.00296
W7 -0.00029 0.00000 0.00116
W8 0.00007 0.00000 -0.00229
W9 -0.00187 0.00000 0.00136
W10 0.00059 0.00000 -0.00094
W11 -0.00051 0.00000 -0.00053
W12 0.00050 0.00000 -0.00298

Ga6 moved by -0.00173 0.00000 0.01490; energy -214016.550270
Ga1 0.00020 0.00000 0.00007
Ga2 -0.00294 0.00000 0.00329
Ga3 0.00213 0.00000 0.00297
Ga4 -0.00285 0.00000 0.00100
Ga5 0.00074 0.00000 0.00307
Ga6 0.00176 0.00000 -0.14139
Ga7 -0.00863 0.00000 0.06276
Ga8 0.00992 0.00000 0.02014
Lu1 -0.01151 0.00000 0.02507
Lu2 0.01138 0.00000 0.00979
Lu3 -0.00120 0.00000 0.00503
Lu4 -0.00181 0.00000 0.00159
W1 0.00034 0.00000 -0.00103
W2 0.00052 0.00000 0.00085
W3 0.00023 0.00000 0.00002
W4 -0.00102 0.00000 0.00219
W5 0.00097 0.00000 -0.00072
W6 0.00023 0.00000 0.00083
W7 -0.00068 0.00000 -0.00013
W8 0.00053 0.00000 0.00083
W9 0.00127 0.00000 0.00020
W10 0.00041 0.00000 -0.00011
W11 0.00010 0.00000 0.00080
W12 -0.00010 0.00000 0.00288

Lu1 moved by -0.01246 -0.00836 0.00000; energy -214016.550188
Ga1 -0.01805 -0.02563 0.01385
Ga2 -0.00263 -0.00013 -0.01010
Ga3 -0.00077 -0.00020 0.00063
Ga4 -0.00341 -0.00286 -0.00045
Ga5 -0.01915 -0.02734 -0.01523
Ga6 -0.00233 -0.00008 0.00938
Ga7 -0.00097 -0.00053 0.00024
Ga8 -0.00387 -0.00309 0.00148
Lu1 0.13909 0.07463 0.00107
Lu2 0.00018 -0.00010 0.00013
Lu3 -0.05364 -0.00329 -0.00052
Lu4 -0.00315 -0.00061 -0.00011
W1 0.00130 -0.00030 0.00110
W2 -0.01305 -0.00157 -0.00005
W3 -0.00098 -0.00018 0.00044
W4 0.00064 -0.00045 -0.00025
W5 -0.01022 -0.00128 0.00379
W6 -0.00045 -0.00008 -0.00073
W7 0.00040 -0.00021 -0.00025
W8 -0.00164 -0.00365 -0.00067
W9 -0.00154 0.00003 0.00046
W10 0.00441 -0.00155 -0.00053
W11 -0.01094 -0.00128 -0.00311
W12 0.00077 -0.00027 -0.00055

Lu1 moved by 0.01246 0.00836 0.00000; energy -214016.550153
Ga1 0.01920 0.02720 -0.01557
Ga2 0.00239 0.00009 0.00927
Ga3 0.00036 0.00020 0.00053
Ga4 0.00394 0.00304 0.00154
Ga5 0.01796 0.02576 0.01405
Ga6 0.00280 0.00012 -0.00986
Ga7 0.00141 0.00052 0.00040
Ga8 0.00310 0.00291 -0.00075
Lu1 -0.13911 -0.07463 0.00085
Lu2 0.00005 0.00010 0.00100
Lu3 0.05340 0.00330 -0.00063
Lu4 0.00317 0.00062 -0.00065
W1 -0.00077 0.00029 -0.00064
W2 0.01244 0.00157 -0.00015
W3 0.00159 0.00018 -0.00033
W4 -0.00116 0.00045 -0.00018
W5 0.01088 0.00127 -0.00201
W6 0.00007 0.00009 -0.00132
W7 -0.00141 0.00022 0.00125
W8 0.00227 0.00364 -0.00067
W9 0.00093 -0.00003 0.00105
W10 -0.00342 0.00156 -0.00054
W11 0.01025 0.00127 0.00312
W12 -0.00037 0.00027 0.00024

Lu1 moved by 0.00173 0.00000 -0.01490; energy -214016.550524
Ga1 0.02015 0.00000 -0.00996
Ga2 -0.01457 0.00000 -0.02230
Ga3 0.00010 0.00000 0.00264
Ga4 -0.00072 0.00000 -0.00159
Ga5 -0.01509 0.00000 -0.00585
Ga6 0.01534 0.00000 -0.02454
Ga7 0.00010 0.00000 0.00167
Ga8 0.00164 0.00000 -0.00167
Lu1 -0.01932 0.00000 0.10365
Lu2 -0.00026 0.00000 -0.00049
Lu3 0.00733 0.00000 0.00406
Lu4 0.00077 0.00000 -0.00763
W1 0.00272 0.00000 -0.00058
W2 0.00145 0.00000 -0.00694
W3 0.00192 0.00000 -0.00261
W4 0.00003 0.00000 -0.00027
W5 0.01776 0.00000 -0.01336
W6 0.00021 0.00000 0.00161
W7 -0.00329 0.00000 -0.00012
W8 0.00062 0.00000 -0.00213
W9 -0.00137 0.00000 0.00133
W10 -0.00063 0.00000 -0.00347
W11 -0.01462 0.00000 -0.01352
W12 -0.00029 0.00000 0.00206

Lu1 moved by -0.00173 0.00000 0.01490; energy -214016.550598
Ga1 -0.01956 0.00000 0.00898
Ga2 0.01487 0.00000 0.02235
Ga3 -0.00046 0.00000 -0.00149
Ga4 0.00097 0.00000 0.00251
Ga5 0.01469 0.00000 0.00548
Ga6 -0.01557 0.00000 0.02528
Ga7 0.00028 0.00000 -0.00105
Ga8 -0.00218 0.00000 0.00227
Lu1 0.01910 0.00000 -0.10351
Lu2 0.00048 0.00000 0.00162
Lu3 -0.00756 0.00000 -0.00519
Lu4 -0.00075 0.00000 0.00693
W1 -0.00214 0.00000 0.00099
W2 -0.00200 0.00000 0.00685
W3 -0.00130 0.00000 0.00271
W4 -0.00056 0.00000 -0.00013
W5 -0.01688 0.00000 0.01439
W6 -0.00057 0.00000 -0.00360
W7 0.00224 0.00000 0.00111
W8 0.00002 0.00000 0.00023
W9 0.00074 0.00000 0.00015
W10 0.00159 0.00000 0.00236
W11 0.01389 0.00000 0.01304
W12 0.00067 0.00000 -0.00227

Lu2 moved by -0.01246 -0.00836 0.00000; energy -214016.550117
Ga1 0.00030 -0.00052 -0.00006
Ga2 -0.00423 -0.01318 0.00933
Ga3 -0.01898 -0.02243 -0.01452
Ga4 -0.00446 0.00160 -0.00005
Ga5 0.00056 -0.00018 -0.00091
Ga6 -0.00430 -0.01393 -0.01034
Ga7 -0.01951 -0.02390 0.01588
Ga8 -0.00498 0.00168 0.00050
Lu1 0.00005 -0.00010 0.00010
Lu2 0.14436 0.08153 0.00027
Lu3 -0.00543 0.00198 -0.00012
Lu4 -0.05350 -0.00329 -0.00035
W1 0.00336 -0.00144 0.00018
W2 -0.00020 0.00031 -0.00053
W3 -0.00246 -0.00284 0.00001
W4 0.00086 -0.00017 -0.00081
W5 0.00094 -0.00066 -0.00009
W6 -0.01021 -0.00103 -0.00367
W7 -0.00028 -0.00043 0.00058
W8 0.00013 -0.00023 -0.00031
W9 -0.01338 -0.00120 0.00067
W10 0.00185 -0.00022 0.00009
W11 -0.00018 -0.00018 0.00124
W12 -0.01029 -0.00117 0.00292

Lu2 moved by 0.01246 0.00836 0.00000; energy -214016.550101
Ga1 0.00011 0.00053 -0.00112
Ga2 0.00415 0.01386 -0.01061
Ga3 0.01928 0.02388 0.01623
Ga4 0.00484 -0.00166 0.00085
Ga5 -0.00100 0.00017 0.00027
Ga6 0.00462 0.01325 0.00942
Ga7 0.01923 0.02245 -0.01469
Ga8 0.00437 -0.00161 -0.00006
Lu1 -0.00008 0.00010 0.00070
Lu2 -0.14413 -0.08152 0.00019
Lu3 0.00519 -0.00198 -0.00107
Lu4 0.05354 0.00330 -0.00036
W1 -0.00283 0.00145 0.00032
W2 -0.00042 -0.00031 0.00042
W3 0.00307 0.00283 -0.00009
W4 -0.00135 0.00016 0.00035
W5 -0.00054 0.00065 0.00218
W6 0.01007 0.00102 0.00190
W7 -0.00071 0.00043 0.00041
W8 0.00051 0.00022 -0.00117
W9 0.01275 0.00121 0.00090
W10 -0.00089 0.00022 -0.00110
W11 -0.00023 0.00018 -0.00096
W12 0.01045 0.00119 -0.00292

Lu2 moved by 0.00173 0.00000 -0.01490; energy -214016.550622
Ga1 0.00152 0.00000 -0.00179
Ga2 0.01644 0.00000 -0.01242
Ga3 -0.01477 0.00000 -0.00375
Ga4 0.00280 0.00000 -0.00538
Ga5 -0.00154 0.00000 -0.00065
Ga6 -0.01492 0.00000 -0.00999
Ga7 0.01995 0.00000 -0.00823
Ga8 -0.00182 0.00000 -0.00590
Lu1 -0.00055 0.00000 -0.00063
Lu2 -0.01979 0.00000 0.09185
Lu3 0.00119 0.00000 -0.00779
Lu4 0.00753 0.00000 0.00424
W1 -0.00058 0.00000 -0.00253
W2 -0.00172 0.00000 -0.00039
W3 0.00051 0.00000 -0.00171
W4 -0.00333 0.00000 -0.00114
W5 -0.00003 0.00000 0.00260
W6 -0.01458 0.00000 -0.01503
W7 0.00001 0.00000 0.00055
W8 0.00145 0.00000 -0.00174
W9 0.00131 0.00000 -0.00721
W10 0.00337 0.00000 -0.00085
W11 0.00002 0.00000 0.00200
W12 0.01753 0.00000 -0.01412

Lu2 moved by -0.00173 0.00000 0.01490; energy -214016.550670
Ga1 -0.00106 0.00000 0.00063
Ga2 -0.01641 0.00000 0.01124
Ga3 0.01427 0.00000 0.00469
Ga4 -0.00235 0.00000 0.00593
Ga5 0.00106 0.00000 0.00000
Ga6 0.01525 0.00000 0.00933
Ga7 -0.01962 0.00000 0.00870
Ga8 0.00120 0.00000 0.00619
Lu1 0.00052 0.00000 0.00151
Lu2 0.02021 0.00000 -0.09147
Lu3 -0.00142 0.00000 0.00656
Lu4 -0.00748 0.00000 -0.00503
W1 0.00113 0.00000 0.00312
W2 0.00112 0.00000 0.00023
W3 0.00008 0.00000 0.00216
W4 0.00291 0.00000 0.00070
W5 0.00046 0.00000 -0.00058
W6 0.01450 0.00000 0.01374
W7 -0.00099 0.00000 0.00040
W8 -0.00083 0.00000 0.00026
W9 -0.00200 0.00000 0.00870
W10 -0.00247 0.00000 -0.00013
W11 -0.00047 0.00000 -0.00176
W12 -0.01761 0.00000 0.01485

W1 moved by -0.01246 -0.00836 0.00000; energy -214016.549378
Ga1 0.00347 0.00024 -0.00043
Ga2 0.00059 -0.00006 -0.00042
Ga3 -0.00059 0.00000 0.00224
Ga4 -0.00008 0.00003 0.00037
Ga5 -0.00378 0.00092 -0.00022
Ga6 0.00078 0.00025 -0.00029
Ga7 -0.00029 0.00018 -0.00144
Ga8 0.00001 0.00012 0.00095
Lu1 0.00099 -0.00029 0.00258
Lu2 0.00321 -0.00144 0.00019
Lu3 0.00101 -0.00017 -0.00303
Lu4 0.00092 -0.00045 0.00004
W1 0.20201 0.17533 -0.00163
W2 -0.02011 -0.00150 -0.01671
W3 0.01371 -0.03725 0.00028
W4 -0.03823 -0.04961 0.00451
W5 0.01063 -0.02330 0.00021
W6 -0.01558 -0.00224 0.00943
W7 -0.05351 -0.00059 0.00080
W8 -0.02193 -0.00133 0.01888
W9 -0.01740 -0.00341 0.00077
W10 -0.03948 -0.05104 -0.00584
W11 -0.01036 -0.00202 0.00058
W12 -0.01601 -0.00237 -0.01180

W1 moved by 0.01246 0.00836 0.00000; energy -214016.549324
Ga1 -0.00308 -0.00024 -0.00070
Ga2 -0.00087 0.00006 -0.00048
Ga3 0.00027 0.00000 -0.00118
Ga4 0.00036 -0.00003 0.00056
Ga5 0.00336 -0.00092 -0.00043
Ga6 -0.00027 -0.00024 -0.00028
Ga7 0.00064 -0.00018 0.00198
Ga8 -0.00051 -0.00012 -0.00036
Lu1 -0.00108 0.00030 -0.00173
Lu2 -0.00298 0.00145 0.00090
Lu3 -0.00119 0.00016 0.00193
Lu4 -0.00088 0.00044 -0.00067
W1 -0.20153 -0.17533 0.00178
W2 0.02072 0.00147 0.01734
W3 -0.01309 0.03723 -0.00049
W4 0.04040 0.05144 -0.00481
W5 -0.01022 0.02332 0.00194
W6 0.01618 0.00230 -0.01217
W7 0.05256 0.00060 0.00010
W8 0.02129 0.00133 -0.01966
W9 0.01680 0.00343 0.00043
W10 0.03780 0.04922 0.00497
W11 0.00994 0.00201 0.00020
W12 0.01539 0.00229 0.01083

W1 moved by 0.00173 0.00000 -0.01490; energy -214016.549117
Ga1 0.00060 0.00000 -0.00666
Ga2 -0.00043 0.00000 -0.00012
Ga3 -0.00067 0.00000 -0.00176
Ga4 0.00050 0.00000 -0.00016
Ga5 -0.00100 0.00000 -0.00144
Ga6 0.00006 0.00000 0.00101
Ga7 0.00118 0.00000 -0.00163
Ga8 -0.00020 0.00000 -0.00224
Lu1 0.00087 0.00000 -0.00062
Lu2 -0.00042 0.00000 -0.00228
Lu3 -0.00096 0.00000 -0.00128
Lu4 -0.00015 0.00000 -0.00050
W1 -0.02968 0.00000 0.29264
W2 -0.00910 0.00000 -0.04317
W3 -0.00131 0.00000 -0.05200
W4 0.01134 0.00000 -0.00785
W5 -0.00106 0.00000 -0.04981
W6 0.01532 0.00000 -0.03694
W7 0.00651 0.00000 0.00808
W8 0.01709 0.00000 -0.05044
W9 0.00235 0.00000 0.00406
W10 -0.00032 0.00000 -0.00790
W11 0.00060 0.00000 -0.00667
W12 -0.01111 0.00000 -0.03230

W1 moved by -0.00173 0.00000 0.01490; energy -214016.549147
Ga1 -0.00017 0.00000 0.00566
Ga2 0.00016 0.00000 -0.00077
Ga3 0.00032 0.00000 0.00289
Ga4 -0.00023 0.00000 0.00107
Ga5 0.00051 0.00000 0.00080
Ga6 0.00045 0.00000 -0.00152
Ga7 -0.00078 0.00000 0.00226
Ga8 -0.00028 0.00000 0.00281
Lu1 -0.00093 0.00000 0.00130
Lu2 0.00062 0.00000 0.00330
Lu3 0.00075 0.00000 0.00004
Lu4 0.00019 0.00000 -0.00026
W1 0.03053 0.00000 -0.29474
W2 0.00982 0.00000 0.04532
W3 0.00181 0.00000 0.05175
W4 -0.01074 0.00000 0.00752
W5 0.00153 0.00000 0.05299
W6 -0.01443 0.00000 0.03255
W7 -0.00750 0.00000 -0.00704
W8 -0.01831 0.00000 0.05184
W9 -0.00285 0.00000 -0.00197
W10 0.00025 0.00000 0.00722
W11 -0.00114 0.00000 0.00690
W12 0.01045 0.00000 0.03006

W2 moved by -0.01246 -0.00836 0.00000; energy -214016.549312
Ga1 -0.03025 0.00195 0.04663
Ga2 -0.00077 -0.00011 0.00021
Ga3 0.00068 -0.00044 0.00073
Ga4 -0.00034 -0.00041 0.00054
Ga5 -0.02943 0.00177 -0.04591
Ga6 -0.00001 -0.00014 -0.00101
Ga7 -0.00059 0.00016 0.00029
Ga8 -0.00052 -0.00044 0.00029
Lu1 -0.01276 -0.00157 0.00053
Lu2 0.00023 0.00032 -0.00059
Lu3 -0.00289 -0.00284 -0.00073
Lu4 -0.00126 -0.00018 0.00084
W1 -0.02069 -0.00155 -0.01041
W2 0.23661 0.12590 -0.00086
W3 -0.00308 0.00168 0.00118
W4 0.01314 -0.03725 0.00012
W5 -0.02526 -0.03662 0.00912
W6 0.00882 -0.00460 -0.00105
W7 -0.02065 -0.00130 0.01027
W8 -0.06600 -0.00989 -0.00107
W9 -0.00364 0.00156 0.00038
W10 -0.01545 -0.00312 -0.00106
W11 -0.02281 -0.03452 -0.00765
W12 -0.00308 0.00164 -0.00079

W2 moved by 0.01246 0.00836 0.00000; energy -214016.549373
Ga1 0.02966 -0.00172 -0.04620
Ga2 0.00049 0.00010 -0.00115
Ga3 -0.00108 0.00043 0.00041
Ga4 0.00060 0.00041 0.00035
Ga5 0.03000 -0.00199 0.04687
Ga6 0.00052 0.00014 0.00042
Ga7 0.00102 -0.00016 0.00037
Ga8 0.00004 0.00044 0.00024
Lu1 0.01273 0.00157 0.00060
Lu2 0.00000 -0.00030 0.00176
Lu3 0.00264 0.00283 -0.00044
Lu4 0.00131 0.00018 -0.00156
W1 0.02015 0.00144 0.01015
W2 -0.23723 -0.12594 -0.00087
W3 0.00356 -0.00154 -0.00112
W4 -0.01367 0.03724 -0.00038
W5 0.02280 0.03457 -0.00691
W6 -0.00922 0.00456 -0.00096
W7 0.02073 0.00146 -0.00999
W8 0.06662 0.00990 -0.00072
W9 0.00317 -0.00165 0.00105
W10 0.01643 0.00309 -0.00042
W11 0.02523 0.03657 0.00808
W12 0.00349 -0.00164 0.00041

W2 moved by 0.00173 0.00000 -0.01490; energy -214016.548946
Ga1 0.04462 0.00000 -0.06145
Ga2 0.00099 0.00000 -0.00191
Ga3 -0.00010 0.00000 0.00171
Ga4 0.00034 0.00000 0.00024
Ga5 -0.03682 0.00000 -0.04892
Ga6 -0.00071 0.00000 -0.00119
Ga7 0.00033 0.00000 0.00189
Ga8 -0.00071 0.00000 0.00034
Lu1 0.00180 0.00000 -0.00641
Lu2 -0.00048 0.00000 0.00039
Lu3 0.00034 0.00000 -0.00216
Lu4 0.00067 0.00000 -0.00316
W1 -0.01807 0.00000 -0.04604
W2 -0.03292 0.00000 0.31280
W3 0.00213 0.00000 -0.00199
W4 -0.00175 0.00000 -0.05195
W5 -0.00889 0.00000 -0.02576
W6 -0.00128 0.00000 -0.00958
W7 0.02393 0.00000 -0.04838
W8 0.00932 0.00000 0.01666
W9 -0.00134 0.00000 -0.00092
W10 0.00212 0.00000 0.00520
W11 0.01590 0.00000 -0.02464
W12 0.00058 0.00000 -0.00478

W2 moved by -0.00173 0.00000 0.01490; energy -214016.549016
Ga1 -0.04706 0.00000 0.06351
Ga2 -0.00129 0.00000 0.00101
Ga3 -0.00032 0.00000 -0.00061
Ga4 -0.00029 0.00000 0.00080
Ga5 0.03841 0.00000 0.05038
Ga6 0.00123 0.00000 0.00062
Ga7 0.00014 0.00000 -0.00122
Ga8 0.00040 0.00000 0.00031
Lu1 -0.00186 0.00000 0.00734
Lu2 0.00069 0.00000 0.00082
Lu3 -0.00054 0.00000 0.00167
Lu4 -0.00061 0.00000 0.00239
W1 0.01701 0.00000 0.04434
W2 0.03298 0.00000 -0.31527
W3 -0.00154 0.00000 0.00207
W4 0.00104 0.00000 0.05176
W5 0.00868 0.00000 0.02821
W6 0.00081 0.00000 0.00719
W7 -0.02286 0.00000 0.04664
W8 -0.00872 0.00000 -0.01816
W9 0.00084 0.00000 0.00240
W10 -0.00107 0.00000 -0.00575
W11 -0.01595 0.00000 0.02527
W12 -0.00011 0.00000 0.00426
```
